# Thermal expansion and heat capacity: TiMn2Se4O2, polymorph S9

The nominal charges in TiMn2Se4O2 are Ti +4, Mn +4, Se -2 and O -2.

Thermal expansion and heat capacity of polymorph S9, from harmonic phonons in the learned potential
| At 300 K | Value | Error bar | The bar covers |
| --- | --- | --- | --- |
| Volume expansion, first order (10⁻⁶/K) | 18.7 | ±2.9 | supercell, mesh and strain; the two theories |
| Volume expansion, quasi-harmonic over volume (10⁻⁶/K) | 21.4 | ±3.2 | the two theories; the fit's range |
| Grüneisen parameter, αBV/Cv | 0.49 | ±0.08 | supercell, mesh and strain; the two theories |
| Cp (J/(K mol of atoms)) | 22.14 | ±0.03 | supercell, mesh and strain; the expansion's bar |
| Vibrational entropy (J/(K mol of atoms)) | 31.21 | ±0.01 | supercell, mesh and strain |
| Static bulk modulus (GPa) | 49.9 | ±0.6 | supercell, mesh and strain |
| Bulk modulus, quasi-harmonic over volume (GPa) | 46.7 | ±0.7 | the fit's range |
| Cp (J/(g K)) | 0.394 | ±0.001 | supercell, mesh and strain; the expansion's bar |
| Debye temperature of the hot limit, from the mean square frequency (K) | 519 | not calculated | nothing |

Linear expansion of S9 at 300 K, to first order (10⁻⁶/K)
| Run | Along a | Along b | Along c | Least principal value | Middle | Greatest |
| --- | --- | --- | --- | --- | --- | --- |
| Main | 10.4 | −0.2 | 6.3 | −0.5 | 6.5 | 12.7 |
| Repeated with other settings | 11.5 | −2.9 | 6.5 | −3.1 | 7.3 | 13.5 |

Against temperature
| T (K) | Volume expansion, first order (10⁻⁶/K) | Volume expansion, quasi-harmonic over volume (10⁻⁶/K) | Cp, first order (J/(g K)) | Bulk modulus, quasi-harmonic over volume (GPa) |
| --- | --- | --- | --- | --- |
| 100 | 10.9 | 12.0 | 0.245 | 48.4 |
| 200 | 16.6 | 18.5 | 0.352 | 47.6 |
| 300 | 18.7 | 21.4 | 0.394 | 46.7 |
| 400 | 19.7 | 23.1 | 0.415 | 45.8 |
| 600 | 20.5 | 25.7 | 0.433 | 43.9 |
| 900 | 20.9 | 29.2 | 0.444 | 40.9 |

Sources of the error bar on the first-order volume expansion of S9, added in quadrature
| Source | Arithmetic | Change (10⁻⁶/K) |
| --- | --- | --- |
| supercell, mesh and strain | 17.61 − 18.73 | −1.12 |
| the two theories | 21.38 − 18.73 | 2.65 |

Limits and warnings
No bar covers anharmonicity beyond the quasi-harmonic level or the functional's error.
The potential has no spins, so magnetic order, its heat capacity and its coupling to the lattice are left out.
For Mn in S9 45% of the rms force isn't harmonic at 600 K, so that element's motion is rough from there.
No separate long-range electric term is added to the phonons, so the splitting of longitudinal from transverse optical modes is missing at Γ and rough near it.
Values above room temperature assume that the phase survives.

Wall time and hardware
The relaxation and the phonons at rest, under strain and at each volume, with their tests, in the learned potential, for S9 (36 atoms in the cell): 140 s on one H100 and 20 CPU cores, both shared with up to five other calculations.
